# Searches of neighbouring compositions: NaZn2AsSe

DFT here is VASP in r²SCAN+rVV10. “The potential” is a learned interatomic potential.

NaZn3AsSe2, as DFT relaxed it:
R3m; a 4.066, b 4.066, c 63.231, α 90.0, β 90.0, γ 120.0
Na 3a 0.000 0.000 0.299
Na 3a 0.333 0.667 0.080
Zn 3a 0.000 0.000 0.115
Zn 3a 0.667 0.333 0.152
Zn 3a 0.333 0.667 0.255
Zn 3a 0.000 0.000 0.204
Zn 3a 0.000 0.000 0.011
Zn 3a 0.667 0.333 0.044
As 3a 0.667 0.333 0.112
As 3a 0.000 0.000 0.050
Se 3a 0.667 0.333 0.269
Se 3a 0.000 0.000 0.166
Se 3a 0.333 0.667 0.216
Se 3a 0.333 0.667 0.329
Na has 6 As/Se at 3.01–3.09 Å; Zn has 3 or 4 As/Se at 2.36–2.55 Å.

The relaxation of NaZn3AsSe2 on the coarser k-mesh, printed by the script:
step   energy/eV  volume/Å³  force/(eV/Å)  pressure/GPa  cycles
   1  -152.72893     304.33        0.1005        -0.384      10
   2   -152.7255    298.281        0.1117         0.555      15
   3  -152.73427    301.774        0.0146         0.108      15

VASP's OSZICAR for NaZn3AsSe2, on the final 7×7×1 k-mesh:
       N       E                     dE             d eps       ncg     rms          rms(c)
DAV:   1    -0.152903763170E+03   -0.15290E+03   -0.30904E+00  4336   0.169E+01    0.189E+00
DAV:   2    -0.152818549655E+03    0.85214E-01   -0.53201E-01  4288   0.154E+01    0.746E-01
DAV:   3    -0.152813660433E+03    0.48892E-02   -0.93472E-02  4624   0.857E+00    0.305E-01
DAV:   4    -0.152813665346E+03   -0.49135E-05   -0.24830E-02  4856   0.452E+00    0.132E-01
DAV:   5    -0.152813908379E+03   -0.24303E-03   -0.45932E-03  4376   0.942E-01    0.768E-02
DAV:   6    -0.152813658031E+03    0.25035E-03   -0.92119E-04  4312   0.651E-01    0.328E-02
DAV:   7    -0.152813505266E+03    0.15276E-03   -0.19234E-04  3960   0.405E-01    0.146E-02
DAV:   8    -0.152813463994E+03    0.41272E-04   -0.60873E-05  3720   0.170E-01    0.663E-03
DAV:   9    -0.152813441249E+03    0.22745E-04   -0.77919E-06  2600   0.691E-02    0.238E-03
DAV:  10    -0.152813438323E+03    0.29258E-05   -0.25183E-06  2064   0.456E-02 
   1 F= -.15281344E+03 E0= -.15281344E+03  d E =-.401107E-14

Na2Zn3As2Se, as DFT relaxed it:
P-3m1; a 4.116, b 4.116, c 23.010, α 90.0, β 90.0, γ 120.0
Na 1a 0.000 0.000 0.000
Na 1b 0.000 0.000 0.500
Na 2c 0.000 0.000 0.186
Zn 2d 0.333 0.667 0.400
Zn 2d 0.667 0.333 0.907
Zn 2d 0.667 0.333 0.309
As 2d 0.333 0.667 0.584
As 2d 0.667 0.333 0.093
Se 2d 0.333 0.667 0.267
Na has 6 As/Se at 3.02–3.20 Å; Zn has 3 or 4 As/Se at 2.38–2.56 Å.

The relaxation of Na2Zn3As2Se on the coarser k-mesh, printed by the script:
step   energy/eV  volume/Å³  force/(eV/Å)  pressure/GPa  cycles
   1  -159.45622    342.467        0.1113        -0.678      12
   2  -159.46212    335.649        0.1241         0.049      14
   3  -159.46883    337.553        0.0161         0.101      13

VASP's OSZICAR for Na2Zn3As2Se, on the final 7×7×1 k-mesh:
       N       E                     dE             d eps       ncg     rms          rms(c)
DAV:   1    -0.159669053177E+03   -0.15967E+03   -0.35155E+00  2424   0.181E+01    0.177E+00
DAV:   2    -0.159601569847E+03    0.67483E-01   -0.49992E-01  2464   0.117E+01    0.828E-01
DAV:   3    -0.159590741758E+03    0.10828E-01   -0.10014E-01  2632   0.388E+00    0.249E-01
DAV:   4    -0.159591795240E+03   -0.10535E-02   -0.24559E-02  2904   0.186E+00    0.141E-01
DAV:   5    -0.159591419635E+03    0.37561E-03   -0.16511E-03  2744   0.534E-01    0.919E-02
DAV:   6    -0.159590784409E+03    0.63523E-03   -0.69583E-04  2696   0.394E-01    0.252E-02
DAV:   7    -0.159590618563E+03    0.16585E-03   -0.15891E-04  2504   0.249E-01    0.113E-02
DAV:   8    -0.159590583722E+03    0.34841E-04   -0.27912E-05  2128   0.691E-02    0.633E-03
DAV:   9    -0.159590559542E+03    0.24180E-04   -0.61457E-06  1352   0.606E-02    0.234E-03
DAV:  10    -0.159590553319E+03    0.62229E-05   -0.24079E-06  1176   0.201E-02    0.812E-04
DAV:  11    -0.159590550941E+03    0.23775E-05   -0.14710E-06  1120   0.164E-02 
   1 F= -.15959055E+03 E0= -.15959055E+03  d E =-.507921E-27

NaZn4AsSe3, as DFT relaxed it:
P1; a 4.042, b 4.043, c 27.753, α 90.0, β 94.1, γ 120.0
Na 0.566 0.002 0.691
Na 0.389 0.917 0.427
Zn 0.175 0.308 0.606
Zn 0.255 0.836 0.207
Zn 0.129 0.780 0.028
Zn 0.792 0.617 0.531
Zn 0.377 0.410 0.909
Zn 0.806 0.171 0.119
Zn 0.967 0.704 0.793
Zn 0.989 0.214 0.326
As 0.137 0.838 0.117
As 0.852 0.646 0.620
Se 0.941 0.180 0.237
Se 0.677 0.558 0.358
Se 0.279 0.360 0.760
Se 0.101 0.272 0.495
Se 0.025 0.733 0.881
Se 0.441 0.437 0.998
Na has 6 As/Se at 2.99–3.05 Å; Zn has 3 or 4 As/Se at 2.33–2.54 Å.

The relaxation of NaZn4AsSe3 on the coarser k-mesh, printed by the script:
step   energy/eV  volume/Å³  force/(eV/Å)  pressure/GPa  cycles
   1   -201.2603    394.669        0.0842        -0.337      12
   2  -201.25455    386.825        0.0995         0.708      14
   3  -201.26645    391.503        0.0195         0.077      16

VASP's OSZICAR for NaZn4AsSe3, on the final 7×7×1 k-mesh:
       N       E                     dE             d eps       ncg     rms          rms(c)
DAV:   1    -0.201454890694E+03   -0.20145E+03   -0.35581E+00  8464   0.275E+01    0.195E+00
DAV:   2    -0.201367342041E+03    0.87549E-01   -0.65416E-01  8256   0.188E+01    0.918E-01
DAV:   3    -0.201355147819E+03    0.12194E-01   -0.14995E-01  8528   0.659E+00    0.263E-01
DAV:   4    -0.201357426461E+03   -0.22786E-02   -0.40279E-02  8104   0.407E+00    0.142E-01
DAV:   5    -0.201357472479E+03   -0.46018E-04   -0.56866E-03  8736   0.152E+00    0.890E-02
DAV:   6    -0.201357172096E+03    0.30038E-03   -0.16156E-03  8344   0.702E-01    0.303E-02
DAV:   7    -0.201357071219E+03    0.10088E-03   -0.64906E-04  8640   0.469E-01    0.171E-02
DAV:   8    -0.201357035322E+03    0.35897E-04   -0.94148E-05  7440   0.250E-01    0.938E-03
DAV:   9    -0.201357004227E+03    0.31095E-04   -0.17125E-05  5528   0.871E-02    0.347E-03
DAV:  10    -0.201356995142E+03    0.90851E-05   -0.14697E-05  5672   0.644E-02    0.190E-03
DAV:  11    -0.201356993351E+03    0.17908E-05   -0.30227E-06  3864   0.314E-02 
   1 F= -.20135699E+03 E0= -.20135699E+03  d E =-.636595E-36

NaZn5As3Se, as DFT relaxed it:
P1; a 4.093, b 4.094, c 28.203, α 85.9, β 85.9, γ 60.0
Na 0.864 0.125 0.023
Na 0.776 0.042 0.281
Zn 0.287 0.564 0.583
Zn 0.581 0.841 0.872
Zn 0.652 0.909 0.683
Zn 0.227 0.488 0.934
Zn 0.721 0.980 0.511
Zn 0.938 0.198 0.797
Zn 0.497 0.759 0.125
Zn 0.416 0.679 0.369
Zn 0.138 0.402 0.199
Zn 0.079 0.336 0.436
As 0.553 0.814 0.957
As 0.612 0.892 0.597
As 0.261 0.521 0.832
As 0.395 0.654 0.475
As 0.088 0.351 0.349
As 0.466 0.730 0.213
Se 0.973 0.231 0.711
Se 0.175 0.437 0.091
Na has 6 As/Se at 3.00–3.05 Å; Zn has 3 or 4 As/Se at 2.38–2.89 Å.

The relaxation of NaZn5As3Se on the coarser k-mesh, printed by the script:
step   energy/eV  volume/Å³  force/(eV/Å)  pressure/GPa  cycles
   1  -213.96125     413.37        0.0928        -0.699      13
   2  -213.96786     405.15        0.1579         0.274      14
   3  -213.97047    405.981         0.125         0.425      13
   4  -213.97459    410.061        0.0657        -0.164      16
   5  -213.97867     407.97        0.0178         0.067      16

VASP's OSZICAR for NaZn5As3Se, on the final 7×7×1 k-mesh:
       N       E                     dE             d eps       ncg     rms          rms(c)
DAV:   1    -0.214395376460E+03   -0.21440E+03   -0.60064E+00 10592   0.424E+01    0.262E+00
DAV:   2    -0.214240869641E+03    0.15451E+00   -0.46779E+00 10480   0.386E+01    0.120E+00
DAV:   3    -0.214151564957E+03    0.89305E-01   -0.62370E-01 11624   0.199E+01    0.652E-01
DAV:   4    -0.214158872359E+03   -0.73074E-02   -0.23393E-01 10280   0.737E+00    0.320E-01
DAV:   5    -0.214163792832E+03   -0.49205E-02   -0.79444E-02 10672   0.403E+00    0.202E-01
DAV:   6    -0.214164175298E+03   -0.38247E-03   -0.13391E-02 10152   0.223E+00    0.137E-01
DAV:   7    -0.214163975022E+03    0.20028E-03   -0.31857E-03 10136   0.109E+00    0.716E-02
DAV:   8    -0.214163697795E+03    0.27723E-03   -0.11554E-03  9880   0.589E-01    0.248E-02
DAV:   9    -0.214163621138E+03    0.76657E-04   -0.20956E-04  8744   0.271E-01    0.143E-02
DAV:  10    -0.214163587072E+03    0.34066E-04   -0.73883E-05  7968   0.171E-01    0.762E-03
DAV:  11    -0.214163567718E+03    0.19354E-04   -0.17718E-05  6000   0.116E-01    0.284E-03
DAV:  12    -0.214163556880E+03    0.10838E-04   -0.52723E-06  4984   0.379E-02    0.145E-03
DAV:  13    -0.214163554621E+03    0.22591E-05   -0.31272E-06  4440   0.312E-02 
   1 F= -.21416355E+03 E0= -.21416355E+03  d E =-.143070E-08

NaZnAs, as DFT relaxed it:
P4/nmm (origin choice 1); a 4.132, b 4.132, c 6.959, α 90.0, β 90.0, γ 90.0
Na 2c 0.000 0.500 0.649
Zn 2a 0.500 0.500 0.000
As 2c 0.500 0.000 0.781
Na has 5 As at 2.99–3.06 Å; Zn has 4 As at 2.57 Å.

The relaxation of NaZnAs on the coarser k-mesh, printed by the script:
step  energy/eV  volume/Å³  force/(eV/Å)  pressure/GPa  cycles
   1  -55.24277    120.139        0.0225        -0.356      11
   2  -55.24332    117.752        0.0184         0.599      13
   3  -55.24612    118.796        0.0126         0.108      14

VASP's OSZICAR for NaZnAs, on the final 6×6×4 k-mesh:
       N       E                     dE             d eps       ncg     rms          rms(c)
DAV:   1    -0.554187079235E+02   -0.55419E+02   -0.18649E+00  4016   0.186E+01    0.152E+00
DAV:   2    -0.553659334357E+02    0.52774E-01   -0.37679E-01  3992   0.156E+01    0.470E-01
DAV:   3    -0.553654176043E+02    0.51583E-03   -0.21990E-02  4552   0.339E+00    0.247E-01
DAV:   4    -0.553647422440E+02    0.67536E-03   -0.49799E-03  3848   0.659E-01    0.753E-02
DAV:   5    -0.553645667202E+02    0.17552E-03   -0.56799E-04  4128   0.345E-01    0.395E-02
DAV:   6    -0.553643322234E+02    0.23450E-03   -0.87656E-05  4464   0.101E-01    0.132E-02
DAV:   7    -0.553642718846E+02    0.60339E-04   -0.11179E-05  3696   0.392E-02    0.454E-03
DAV:   8    -0.553642503615E+02    0.21523E-04   -0.89944E-07  2320   0.149E-02    0.101E-03
DAV:   9    -0.553642460849E+02    0.42766E-05   -0.54861E-07  2112   0.133E-02    0.484E-04
DAV:  10    -0.553642448341E+02    0.12507E-05   -0.33343E-07  2056   0.131E-02 
   1 F= -.55364245E+02 E0= -.55364245E+02  d E =-.104375E-25

Zn3As2, as DFT relaxed it:
P42/nmc (origin choice 1); a 8.400, b 8.400, c 11.356, α 90.0, β 90.0, γ 90.0
Zn 8g 0.500 0.714 0.616
Zn 8g 0.500 0.782 0.889
Zn 8g 0.500 0.753 0.140
As 4c 0.500 0.500 0.760
As 4d 0.500 0.000 0.746
As 8f 0.747 0.747 0.500
Zn has 4 As at 2.40–2.82 Å.

The relaxation of Zn3As2 on the coarser k-mesh, printed by the script:
step   energy/eV  volume/Å³  force/(eV/Å)  pressure/GPa  cycles
   1  -439.52697    812.371        0.0653        -0.842      13
   2  -439.54218    796.232        0.0602         0.458      18
   3  -439.63194    798.506        0.0387         0.476      13
   4  -439.67212      801.6        0.0535        -0.038      13
   5  -439.67626    801.252         0.022         0.019      14

VASP's OSZICAR for Zn3As2, on the final 3×3×2 k-mesh:
       N       E                     dE             d eps       ncg     rms          rms(c)
DAV:   1    -0.440904296120E+03   -0.44090E+03   -0.14520E+01  5565   0.267E+01    0.426E+00
DAV:   2    -0.440418450932E+03    0.48585E+00   -0.27066E+00  5040   0.254E+01    0.148E+00
DAV:   3    -0.440464132558E+03   -0.45682E-01   -0.76071E-01  5040   0.157E+01    0.711E-01
DAV:   4    -0.440457633032E+03    0.64995E-02   -0.11603E-01  5400   0.759E+00    0.294E-01
DAV:   5    -0.440459307829E+03   -0.16748E-02   -0.48487E-02  6075   0.223E+00    0.192E-01
DAV:   6    -0.440459741010E+03   -0.43318E-03   -0.24321E-02  5040   0.343E+00    0.131E-01
DAV:   7    -0.440459839853E+03   -0.98843E-04   -0.72479E-03  4965   0.910E-01    0.112E-01
DAV:   8    -0.440459145636E+03    0.69422E-03   -0.11291E-03  4575   0.628E-01    0.458E-02
DAV:   9    -0.440459116019E+03    0.29618E-04   -0.11695E-03  5325   0.371E-01    0.245E-02
DAV:  10    -0.440459075611E+03    0.40408E-04   -0.17834E-04  5370   0.134E-01    0.191E-02
DAV:  11    -0.440459049343E+03    0.26268E-04   -0.64937E-05  4050   0.741E-02    0.176E-02
DAV:  12    -0.440459024232E+03    0.25111E-04   -0.65317E-05  3090   0.980E-02    0.487E-03
DAV:  13    -0.440459020692E+03    0.35400E-05   -0.80806E-06  2235   0.443E-02 
   1 F= -.44045902E+03 E0= -.44045902E+03  d E =-.148534E-18

The lowest states of the two searches for NaZn3AsSe2, in the potential:
group  atoms  Å³/atom  meV/atom
R3m       14    21.74       0.0
R3m       14    21.75       0.3
R3m       14    21.74       0.3
R3m       14    21.73       0.4
P3m1      14    21.73       0.5
P3m1      14    21.73       0.5
R3m       14    21.75       0.7
P3m1      28    21.74       0.8
P3m1      14    21.75       0.9
Cm        28    21.75       0.9
P3m1      14    21.76       1.1
P1        14    21.70       2.7

The lowest of them:
R3m; a 4.075, b 4.075, c 63.484, α 90.0, β 90.0, γ 120.0
Na 3a 0.000 0.000 0.299
Na 3a 0.333 0.667 0.081
Zn 3a 0.000 0.000 0.116
Zn 3a 0.667 0.333 0.152
Zn 3a 0.333 0.667 0.254
Zn 3a 0.000 0.000 0.204
Zn 3a 0.000 0.000 0.011
Zn 3a 0.667 0.333 0.044
As 3a 0.667 0.333 0.112
As 3a 0.000 0.000 0.050
Se 3a 0.667 0.333 0.268
Se 3a 0.000 0.000 0.166
Se 3a 0.333 0.667 0.216
Se 3a 0.333 0.667 0.329
Na has 6 As/Se at 3.03–3.09 Å; Zn has 3 or 4 As/Se at 2.37–2.55 Å.

The lowest states of the two searches for Na2Zn3As2Se, in the potential:
group  atoms  Å³/atom  meV/atom
P-3m1     16    21.40       0.0
P-6m2     16    21.41       0.4
P-6m2     16    21.41       0.4
P63mc     16    21.42       0.7
P63mc     16    21.42       0.7
Cm        32    21.36       1.3
Cm        32    21.38       4.0
P1        32    21.47       5.1
Cm        32    21.49       5.7
Cm        32    21.50       5.7
P3m1      16    21.49       6.3
Cm        32    21.56       7.2

The lowest of them:
P-3m1; a 4.135, b 4.135, c 23.132, α 90.0, β 90.0, γ 120.0
Na 1a 0.000 0.000 0.000
Na 1b 0.000 0.000 0.500
Na 2c 0.000 0.000 0.187
Zn 2d 0.333 0.667 0.400
Zn 2d 0.667 0.333 0.907
Zn 2d 0.667 0.333 0.309
As 2d 0.333 0.667 0.584
As 2d 0.667 0.333 0.093
Se 2d 0.333 0.667 0.268
Na has 6 As/Se at 3.04–3.22 Å; Zn has 3 or 4 As/Se at 2.39–2.57 Å.

The lowest states of the two searches for NaZn4AsSe3, in the potential:
group  atoms  Å³/atom  meV/atom
P1        18    21.93       0.0
R3m        9    21.99       0.4
R3m        9    22.00       0.4
R3m        9    21.99       0.4
P3m1      18    22.00       0.6
R3m       18    22.00       0.6
P3m1       9    22.00       0.7
P1         9    21.90       1.2
P1         9    21.90       1.2
P3m1       9    22.01       1.6
P1        18    21.98       1.7
Cm         9    21.92       3.2

The lowest of them:
P1; a 4.051, b 4.051, c 27.859, α 94.1, β 90.0, γ 120.0
Na 0.997 0.435 0.308
Na 0.085 0.611 0.573
Zn 0.692 0.825 0.394
Zn 0.161 0.751 0.793
Zn 0.219 0.874 0.973
Zn 0.384 0.208 0.469
Zn 0.590 0.623 0.090
Zn 0.833 0.184 0.882
Zn 0.296 0.034 0.206
Zn 0.786 0.012 0.675
As 0.166 0.852 0.883
As 0.354 0.149 0.380
Se 0.818 0.065 0.763
Se 0.442 0.323 0.643
Se 0.640 0.722 0.239
Se 0.729 0.899 0.505
Se 0.267 0.975 0.119
Se 0.562 0.561 0.002
Na has 6 As/Se at 3.01–3.07 Å; Zn has 3 or 4 As/Se at 2.33–2.54 Å.

The lowest states of the two searches for NaZn5As3Se, in the potential:
group  atoms  Å³/atom  meV/atom
P1        20    20.67       0.0
P1        10    20.66       1.2
Cm        30    20.66       1.2
P1        10    20.68       1.4
P1        10    20.67       2.3
P1        20    20.68       2.4
P1        20    20.69       2.5
P1        20    20.72       3.5
R3m       20    20.78       3.6
P1        20    20.70       3.7
P2/m      20    20.66       5.6
R3m       10    20.80       5.9

The lowest of them:
P1; a 4.106, b 4.107, c 28.392, α 85.9, β 85.9, γ 60.0
Na 0.865 0.127 0.024
Na 0.778 0.041 0.281
Zn 0.293 0.569 0.584
Zn 0.582 0.843 0.872
Zn 0.652 0.910 0.684
Zn 0.227 0.489 0.935
Zn 0.712 0.972 0.511
Zn 0.940 0.201 0.797
Zn 0.497 0.760 0.125
Zn 0.416 0.678 0.368
Zn 0.140 0.402 0.198
Zn 0.070 0.329 0.435
As 0.553 0.815 0.957
As 0.620 0.897 0.597
As 0.262 0.523 0.832
As 0.386 0.647 0.475
As 0.088 0.351 0.349
As 0.468 0.730 0.213
Se 0.974 0.233 0.711
Se 0.175 0.438 0.091
Na has 6 As/Se at 3.03–3.07 Å; Zn has 3 or 4 As/Se at 2.39–2.93 Å.

The lowest states of the two searches for Na3Zn2AsSe2, in the potential:
group  atoms  Å³/atom  meV/atom
P21/m     16    21.80       0.0
Cm        32    22.01      10.5
Pnma      32    22.25      13.8
Cm        16    22.02      14.1
Cm        16    22.17      16.1
P1        32    21.90      17.2
P1        32    22.06      19.0
P1        32    22.23      23.7
Cm        16    21.92      24.5
P1        32    22.16      25.5
Cm        16    21.83      27.5
P1        32    21.89      29.3

The lowest of them:
P21/m; a 7.201, b 4.157, c 11.658, α 90.0, β 91.7, γ 90.0
Na 2e 0.303 0.750 0.567
Na 2e 0.002 0.250 0.222
Na 2e 0.475 0.750 0.882
Zn 2e 0.634 0.250 0.728
Zn 2e 0.148 0.250 0.959
As 2e 0.788 0.250 0.926
Se 2e 0.279 0.250 0.756
Se 2e 0.296 0.250 0.383
Na has 5 As/Se at 2.79–3.12 Å; Zn has 4 As/Se at 2.50–2.61 Å.

The lowest states of the two searches for Na2Zn3Se4, in the potential:
group  atoms  Å³/atom  meV/atom
C2/m      18    22.33       0.0
C2/m      18    22.33       0.0
P21/m     18    22.46       3.6
Ima2      18    22.15      12.0
Pm        27    22.76      13.0
Cm        18    22.73      13.4
C2/c      18    22.85      13.8
C2/c      18    22.85      13.8
Cm        18    22.52      14.4
Cc        18    22.44      14.6
Cc        18    22.44      14.6
C2/m      18    22.78      15.7

The lowest of them:
C2/m; a 13.971, b 8.115, c 7.091, α 90.0, β 90.5, γ 90.0
Na 2d 0.000 0.500 0.500
Na 2c 0.000 0.000 0.500
Na 4g 0.000 0.275 0.000
Zn 8j 0.813 0.767 0.330
Zn 4i 0.317 0.500 0.834
Se 4i 0.138 0.500 0.824
Se 4i 0.381 0.500 0.158
Se 8j 0.865 0.252 0.665
Na has 6 Se at 2.92–3.02 Å; Zn has 4 Se at 2.45–2.52 Å.
